# A search for the first reaction for F1-1: SrLi2ThO4

Its self-consistent runs, the preliminary ones and those for corrections included. Energies and band edges depend on the cutoff and k-points, and different programs and functionals share no zero
| Program | Functional | Cutoff (eV) | Cell | Å³/atom | k-points | Energy (eV) | Pressure (GPa) | Largest force (eV/Å) |
| --- | --- | --- | --- | --- | --- | --- | --- | --- |
| VASP | r2scan+rvv10 (spin) | 500 | Li2O1 | 7.961 | 16 | −19.90133 |  | 0.0000 |
| VASP | r2scan+rvv10 | 600 | Li2O1 | 7.968 | 10 | −19.90801 | 0.002 | 0.0000 |
| VASP | r2scan+rvv10 | 600 | Li2O1 | 7.968 | 35 | −19.90823 | 0.003 | 0.0000 |
| VASP | r2scan+rvv10 (spin) | 500 | Sr1O1 | 17.213 | 10 | −31.40362 |  | 0.0000 |
| VASP | r2scan+rvv10 | 600 | Sr1O1 | 16.991 | 10 | −31.40399 | 0.029 | 0.0000 |
| VASP | r2scan+rvv10 | 600 | Sr1O1 | 16.991 | 29 | −31.40436 | 0.030 | 0.0000 |
| VASP | r2scan+rvv10 (spin) | 500 | Th1O2 | 14.642 | 10 | −97.56986 |  | 0.0000 |
| VASP | r2scan+rvv10 | 600 | Th1O2 | 14.566 | 8 | −97.57000 | 0.072 | 0.0000 |
| VASP | r2scan+rvv10 | 600 | Th1O2 | 14.566 | 22 | −97.57022 | 0.070 | 0.0000 |
| VASP | r2scan+rvv10 (spin) | 500 | Mg4O8 | 9.434 | 8 | −85.56784 |  | 0.1088 |
| VASP | r2scan+rvv10 | 600 | Mg4O8 | 9.289 | 6 | −85.58660 | 0.085 | 0.0065 |
| VASP | r2scan+rvv10 | 600 | Mg4O8 | 9.289 | 22 | −85.58614 | 0.089 | 0.0067 |
| VASP | r2scan+rvv10 (spin) | 500 | Mg1O1 | 9.263 | 16 | −15.89598 |  | 0.0000 |
| VASP | r2scan+rvv10 | 600 | Mg1O1 | 9.173 | 16 | −15.89379 | 0.041 | 0.0000 |
| VASP | r2scan+rvv10 | 600 | Mg1O1 | 9.173 | 47 | −15.89402 | 0.042 | 0.0000 |
| VASP | r2scan+rvv10 (spin) | 500 | Mg12O12 | 9.341 | 7 | −189.66485 |  | 0.0317 |
| VASP | r2scan+rvv10 | 600 | Mg12O12 | 9.227 | 6 | −189.64492 | 0.024 | 0.0032 |
| VASP | r2scan+rvv10 | 600 | Mg12O12 | 9.227 | 14 | −189.64770 | 0.016 | 0.0028 |
| VASP | r2scan+rvv10 (spin) | 500 | Mg8O8 | 9.372 | 8 | −126.07959 |  | 0.0653 |
| VASP | r2scan+rvv10 | 600 | Mg8O8 | 9.251 | 8 | −126.07333 | 0.035 | 0.0068 |
| VASP | r2scan+rvv10 | 600 | Mg8O8 | 9.251 | 21 | −126.07379 | 0.041 | 0.0067 |
| VASP | r2scan+rvv10 (spin) | 500 | Li2Mg1O2 | 8.437 | 24 | −35.63724 |  | 0.1233 |
| VASP | r2scan+rvv10 | 600 | Li2Mg1O2 | 8.353 | 12 | −35.64321 | 0.028 | 0.0057 |
| VASP | r2scan+rvv10 | 600 | Li2Mg1O2 | 8.353 | 69 | −35.64383 | 0.019 | 0.0162 |
| VASP | r2scan+rvv10 (spin) | 500 | Sr4Mg8 | 32.315 | 6 | −111.99093 |  | 0.0993 |
| VASP | r2scan+rvv10 | 600 | Sr4Mg8 | 31.020 | 8 | −111.59742 | −0.003 | 0.0045 |
| VASP | r2scan+rvv10 | 600 | Sr4Mg8 | 31.020 | 24 | −111.78970 | −0.005 | 0.0573 |
| VASP | r2scan+rvv10 | 600 | Sr4Mg8 | 31.017 | 24 | −111.84047 | −0.000 | 0.0056 |
| VASP | r2scan+rvv10 (spin) | 500 | Li1Mg31O32 | 9.227 | 4 | −504.74608 |  | 0.0633 |
| VASP | r2scan+rvv10 | 600 | Li1Mg31O32 | 9.166 | 4 | −504.75568 | −0.008 | 0.0078 |
| VASP | r2scan+rvv10 | 600 | Li1Mg31O32 | 9.166 | 10 | −504.75340 | −0.013 | 0.0064 |
